# A search under pressure: LiCrGaCuCl6

DFT here is VASP in r²SCAN+rVV10.

P1 at 5 GPa, as DFT relaxed it:
P1; a 5.823, b 7.856, c 8.928, α 97.4, β 108.1, γ 106.1
Li 0.206 0.332 0.476
Li 0.519 0.967 0.013
Cr 0.898 0.735 0.937
Cr 0.275 0.485 0.854
Ga 0.146 0.205 0.101
Ga 0.958 0.842 0.510
Cu 0.514 0.696 0.422
Cu 0.697 0.005 0.569
Cl 0.622 0.696 0.085
Cl 0.400 0.223 0.948
Cl 0.554 0.539 0.708
Cl 0.873 0.158 0.240
Cl 0.244 0.936 0.166
Cl 0.930 0.307 0.618
Cl 0.020 0.453 0.015
Cl 0.155 0.772 0.775
Cl 0.787 0.012 0.859
Cl 0.096 0.630 0.391
Cl 0.328 0.074 0.554
Cl 0.488 0.398 0.328
Li has 6 Cl at 2.31–2.73 Å; Cr has 6 Cl at 2.34–2.66 Å; Ga has 3 or 6 Cl at 2.29–2.49 Å; Cu has 2 or 3 Cl at 2.26–2.47 Å; Ga–Cu contacts of 2.34–2.37 Å; Cu–Cu contacts of 2.38 Å.

VASP's OSZICAR for P1 at 5 GPa, and the stress from its OUTCAR, to which the script adds a correction for the finite basis (the Pulay stress):
       N       E                     dE             d eps       ncg     rms          rms(c)
DAV:   1     0.269363300518E+04    0.26936E+04   -0.79320E+04 10760   0.190E+03
DAV:   2     0.299939478504E+03   -0.23937E+04   -0.22949E+04 14832   0.787E+02
DAV:   3    -0.183100443606E+03   -0.48304E+03   -0.46168E+03 18056   0.365E+02
DAV:   4    -0.229710616385E+03   -0.46610E+02   -0.45353E+02 18928   0.122E+02
DAV:   5    -0.232238743016E+03   -0.25281E+01   -0.24558E+01 18824   0.296E+01
DAV:   6    -0.232465158101E+03   -0.22642E+00   -0.22187E+00 18856   0.788E+00    0.342E+01
DAV:   7    -0.177518691738E+03    0.54946E+02   -0.86388E+01 16312   0.812E+01    0.229E+01
DAV:   8    -0.178761531684E+03   -0.12428E+01   -0.70824E+00 19592   0.235E+01    0.164E+01
DAV:   9    -0.178721066664E+03    0.40465E-01   -0.28350E+00 17280   0.230E+01    0.755E+00
DAV:  10    -0.178672438048E+03    0.48629E-01   -0.12518E+00 19472   0.109E+01    0.461E+00
DAV:  11    -0.178745523427E+03   -0.73085E-01   -0.28932E-01 19040   0.366E+00    0.269E+00
DAV:  12    -0.178759481107E+03   -0.13958E-01   -0.56491E-02 18360   0.287E+00    0.196E+00
DAV:  13    -0.178756347836E+03    0.31333E-02   -0.42896E-02 19440   0.139E+00    0.125E+00
DAV:  14    -0.178755706120E+03    0.64172E-03   -0.18554E-02 18664   0.985E-01    0.971E-01
DAV:  15    -0.178755859837E+03   -0.15372E-03   -0.47490E-03 18384   0.530E-01    0.664E-01
DAV:  16    -0.178754781074E+03    0.10788E-02   -0.36200E-03 19216   0.436E-01    0.204E-01
DAV:  17    -0.178755112075E+03   -0.33100E-03   -0.12191E-03 16752   0.232E-01    0.213E-01
DAV:  18    -0.178754901081E+03    0.21099E-03   -0.30056E-04 19152   0.880E-02    0.119E-01
DAV:  19    -0.178754746979E+03    0.15410E-03   -0.12605E-04 15536   0.969E-02    0.742E-02
DAV:  20    -0.178754834987E+03   -0.88008E-04   -0.98150E-05 16848   0.560E-02    0.411E-02
DAV:  21    -0.178754739079E+03    0.95908E-04   -0.25084E-05 10720   0.392E-02    0.823E-02
DAV:  22    -0.178754948414E+03   -0.20934E-03   -0.11394E-05  9552   0.531E-02    0.145E-01
DAV:  23    -0.178754958751E+03   -0.10336E-04   -0.43205E-06  9016   0.282E-02    0.158E-01
DAV:  24    -0.178754950297E+03    0.84541E-05   -0.22967E-06  8808   0.257E-02    0.149E-01
DAV:  25    -0.178754899970E+03    0.50327E-04   -0.18527E-06  8720   0.270E-02    0.937E-02
DAV:  26    -0.178754872282E+03    0.27688E-04   -0.15323E-06  8336   0.204E-02    0.623E-02
DAV:  27    -0.178754853279E+03    0.19003E-04   -0.13723E-06  8608   0.192E-02    0.403E-02
DAV:  28    -0.178754840391E+03    0.12888E-04   -0.99529E-07  8384   0.166E-02    0.270E-02
DAV:  29    -0.178754838850E+03    0.15415E-05   -0.82602E-07  8544   0.146E-02
   1 F= -.17875484E+03 E0= -.17875484E+03  d E =-.944966E-24  mag=     8.0000
  in kB      45.77404    45.71843    45.64343    -0.00188     0.02693     0.01418
  external pressure =       45.71 kB  Pullay stress =        0.00 kB

P2 at 5 GPa, as DFT relaxed it:
P1; a 5.842, b 7.694, c 8.971, α 96.0, β 108.2, γ 105.1
Li 0.222 0.337 0.487
Li 0.888 0.728 0.932
Cr 0.274 0.490 0.848
Cr 0.515 0.957 0.014
Ga 0.151 0.207 0.108
Ga 0.956 0.835 0.509
Cu 0.515 0.690 0.431
Cu 0.692 0.004 0.556
Cl 0.612 0.688 0.081
Cl 0.402 0.221 0.946
Cl 0.548 0.539 0.705
Cl 0.888 0.165 0.252
Cl 0.250 0.935 0.168
Cl 0.933 0.304 0.621
Cl 0.019 0.451 0.009
Cl 0.140 0.765 0.765
Cl 0.800 0.008 0.871
Cl 0.091 0.627 0.383
Cl 0.330 0.067 0.557
Cl 0.491 0.393 0.324
Li has 6 Cl at 2.32–2.70 Å; Cr has 6 Cl at 2.33–2.56 Å; Ga has 3 or 6 Cl at 2.28–2.46 Å; Cu has 2 or 3 Cl at 2.27–2.69 Å; Ga–Cu contacts of 2.36 Å; Cu–Cu contacts of 2.36 Å.

VASP's OSZICAR for P2 at 5 GPa, and the stress from its OUTCAR, to which the script adds a correction for the finite basis (the Pulay stress):
       N       E                     dE             d eps       ncg     rms          rms(c)
DAV:   1     0.270710741600E+04    0.27071E+04   -0.79322E+04 10696   0.190E+03
DAV:   2     0.303805402786E+03   -0.24033E+04   -0.23050E+04 14804   0.787E+02
DAV:   3    -0.182844621260E+03   -0.48665E+03   -0.46500E+03 18068   0.365E+02
DAV:   4    -0.229373752986E+03   -0.46529E+02   -0.45321E+02 18928   0.123E+02
DAV:   5    -0.231858430067E+03   -0.24847E+01   -0.24165E+01 18784   0.293E+01
DAV:   6    -0.232081153336E+03   -0.22272E+00   -0.21836E+00 18912   0.800E+00    0.337E+01
DAV:   7    -0.177810599059E+03    0.54271E+02   -0.77487E+01 16128   0.801E+01    0.228E+01
DAV:   8    -0.178844874596E+03   -0.10343E+01   -0.81805E+00 19368   0.258E+01    0.163E+01
DAV:   9    -0.178865612651E+03   -0.20738E-01   -0.15820E+00 18632   0.169E+01    0.979E+00
DAV:  10    -0.178657061851E+03    0.20855E+00   -0.15194E+00 18568   0.152E+01    0.550E+00
DAV:  11    -0.178748431937E+03   -0.91370E-01   -0.72517E-01 19376   0.709E+00    0.282E+00
DAV:  12    -0.178769541773E+03   -0.21110E-01   -0.11178E-01 17880   0.304E+00    0.211E+00
DAV:  13    -0.178767321713E+03    0.22201E-02   -0.39033E-02 19312   0.152E+00    0.156E+00
DAV:  14    -0.178764348751E+03    0.29730E-02   -0.23397E-02 19520   0.105E+00    0.106E+00
DAV:  15    -0.178764714401E+03   -0.36565E-03   -0.81572E-03 18992   0.783E-01    0.627E-01
DAV:  16    -0.178763619124E+03    0.10953E-02   -0.32219E-03 19168   0.784E-01    0.279E-01
DAV:  17    -0.178763743121E+03   -0.12400E-03   -0.19280E-03 18152   0.330E-01    0.176E-01
DAV:  18    -0.178763521351E+03    0.22177E-03   -0.48546E-04 19464   0.214E-01    0.104E-01
DAV:  19    -0.178763489351E+03    0.32000E-04   -0.17912E-04 17272   0.119E-01    0.549E-02
DAV:  20    -0.178763505929E+03   -0.16578E-04   -0.10491E-04 16440   0.646E-02    0.526E-02
DAV:  21    -0.178763454370E+03    0.51559E-04   -0.43257E-05 13288   0.356E-02    0.306E-02
DAV:  22    -0.178763521706E+03   -0.67336E-04   -0.13353E-05 10096   0.391E-02    0.700E-02
DAV:  23    -0.178763417299E+03    0.10441E-03   -0.10293E-05  9592   0.331E-02    0.429E-02
DAV:  24    -0.178763560407E+03   -0.14311E-03   -0.68679E-06  9432   0.404E-02    0.107E-01
DAV:  25    -0.178763553422E+03    0.69849E-05   -0.36921E-06  8896   0.286E-02    0.101E-01
DAV:  26    -0.178763565874E+03   -0.12452E-04   -0.23144E-06  8952   0.242E-02    0.116E-01
DAV:  27    -0.178763544099E+03    0.21775E-04   -0.15038E-06  8632   0.206E-02    0.926E-02
DAV:  28    -0.178763480486E+03    0.63613E-04   -0.11901E-06  8880   0.197E-02    0.237E-02
DAV:  29    -0.178763476331E+03    0.41548E-05   -0.99818E-07  8440   0.158E-02
   1 F= -.17876348E+03 E0= -.17876348E+03  d E =-.213141E-75  mag=     8.0000
  in kB      45.35313    45.38835    45.30660    -0.00116     0.01131    -0.01907
  external pressure =       45.35 kB  Pullay stress =        0.00 kB

P3 at 5 GPa, as DFT relaxed it:
P1; a 5.840, b 7.656, c 9.020, α 95.7, β 108.9, γ 104.7
Li 0.216 0.354 0.486
Li 0.666 0.275 0.783
Cr 0.276 0.497 0.859
Cr 0.504 0.944 0.015
Ga 0.134 0.191 0.112
Ga 0.955 0.821 0.512
Cu 0.510 0.686 0.388
Cu 0.679 0.993 0.525
Cl 0.612 0.684 0.090
Cl 0.394 0.212 0.947
Cl 0.544 0.534 0.715
Cl 0.879 0.158 0.258
Cl 0.245 0.928 0.168
Cl 0.932 0.295 0.628
Cl 0.020 0.448 0.018
Cl 0.123 0.761 0.764
Cl 0.790 0.003 0.875
Cl 0.100 0.621 0.385
Cl 0.331 0.063 0.551
Cl 0.485 0.381 0.325
Li has 6 Cl at 2.32–2.55 Å; Cr has 6 Cl at 2.32–2.58 Å; Ga has 3 or 6 Cl at 2.27–2.43 Å; Cu has 2 Cl at 2.30–2.31 Å; Cu–Cu contacts of 2.35 Å; Ga–Cu contacts of 2.35–2.37 Å.

VASP's OSZICAR for P3 at 5 GPa, and the stress from its OUTCAR, to which the script adds a correction for the finite basis (the Pulay stress):
       N       E                     dE             d eps       ncg     rms          rms(c)
DAV:   1     0.270022218141E+04    0.27002E+04   -0.79365E+04 10712   0.190E+03
DAV:   2     0.301910177862E+03   -0.23983E+04   -0.22998E+04 14812   0.786E+02
DAV:   3    -0.182693238736E+03   -0.48460E+03   -0.46320E+03 17980   0.366E+02
DAV:   4    -0.229843568886E+03   -0.47150E+02   -0.45920E+02 19064   0.124E+02
DAV:   5    -0.232317771850E+03   -0.24742E+01   -0.24098E+01 18512   0.284E+01
DAV:   6    -0.232545024360E+03   -0.22725E+00   -0.22278E+00 19208   0.806E+00    0.367E+01
DAV:   7    -0.178132433000E+03    0.54413E+02   -0.11466E+02 16416   0.839E+01    0.248E+01
DAV:   8    -0.178649457418E+03   -0.51702E+00   -0.12603E+01 19136   0.425E+01    0.176E+01
DAV:   9    -0.178788494546E+03   -0.13904E+00   -0.15293E+00 19096   0.148E+01    0.131E+01
DAV:  10    -0.178473778137E+03    0.31472E+00   -0.30410E+00 17728   0.270E+01    0.648E+00
DAV:  11    -0.178622932183E+03   -0.14915E+00   -0.99948E-01 18856   0.875E+00    0.369E+00
DAV:  12    -0.178653850943E+03   -0.30919E-01   -0.17616E-01 19040   0.398E+00    0.236E+00
DAV:  13    -0.178652917204E+03    0.93374E-03   -0.43716E-02 18064   0.256E+00    0.174E+00
DAV:  14    -0.178648555170E+03    0.43620E-02   -0.55381E-02 19096   0.272E+00    0.124E+00
DAV:  15    -0.178647831531E+03    0.72364E-03   -0.15110E-02 18360   0.112E+00    0.875E-01
DAV:  16    -0.178647684920E+03    0.14661E-03   -0.82820E-03 18376   0.145E+00    0.679E-01
DAV:  17    -0.178646556816E+03    0.11281E-02   -0.29225E-03 19056   0.589E-01    0.260E-01
DAV:  18    -0.178646949514E+03   -0.39270E-03   -0.15989E-03 18336   0.488E-01    0.386E-01
DAV:  19    -0.178647140881E+03   -0.19137E-03   -0.19334E-04 18256   0.103E-01    0.605E-01
DAV:  20    -0.178647064657E+03    0.76223E-04   -0.16084E-04 17048   0.167E-01    0.536E-01
DAV:  21    -0.178646818098E+03    0.24656E-03   -0.80808E-05 15640   0.590E-02    0.334E-01
DAV:  22    -0.178646776662E+03    0.41436E-04   -0.19603E-05 10496   0.314E-02    0.299E-01
DAV:  23    -0.178646729039E+03    0.47623E-04   -0.89306E-06  9504   0.360E-02    0.245E-01
DAV:  24    -0.178646603074E+03    0.12596E-03   -0.13053E-05  9624   0.308E-02    0.127E-01
DAV:  25    -0.178646591235E+03    0.11839E-04   -0.52651E-06  9160   0.321E-02    0.116E-01
DAV:  26    -0.178646556078E+03    0.35157E-04   -0.59569E-06  9288   0.239E-02    0.833E-02
DAV:  27    -0.178646526613E+03    0.29465E-04   -0.29911E-06  8752   0.294E-02    0.503E-02
DAV:  28    -0.178646521568E+03    0.50449E-05   -0.21227E-06  8504   0.212E-02
   1 F= -.17864652E+03 E0= -.17864652E+03  d E =-.486486E-14  mag=     8.0000
  in kB      45.39952    45.39291    45.45979    -0.00149     0.08591     0.10289
  external pressure =       45.42 kB  Pullay stress =        0.00 kB

GaCu3 at 5 GPa, as DFT relaxed it:
Pmmn (origin choice 1); a 4.132, b 5.042, c 4.467, α 90.0, β 90.0, γ 90.0
Ga 2b 0.000 0.500 0.667
Cu 2a 0.000 0.000 0.664
Cu 4e 0.000 0.249 0.163
Ga has 12 neighbours at 2.52–2.58 Å; Cu has 12 neighbours at 2.51–2.58 Å.

VASP's OSZICAR for GaCu3 at 5 GPa, and the stress from its OUTCAR, to which the script adds a correction for the finite basis (the Pulay stress):
       N       E                     dE             d eps       ncg     rms          rms(c)
DAV:   1    -0.867202738534E+02   -0.86720E+02   -0.48012E+00 16144   0.320E+01    0.104E+01
DAV:   2    -0.863826333000E+02    0.33764E+00   -0.48848E+00 13752   0.517E+01    0.702E+00
DAV:   3    -0.861144134748E+02    0.26822E+00   -0.12616E+00 13688   0.329E+01    0.266E+00
DAV:   4    -0.860969246595E+02    0.17489E-01   -0.20751E-01 17104   0.102E+01    0.224E+00
DAV:   5    -0.861096565783E+02   -0.12732E-01   -0.11800E-01 18024   0.262E+00    0.296E+00
DAV:   6    -0.861079431194E+02    0.17135E-02   -0.14373E-02 17880   0.972E-01    0.429E+00
DAV:   7    -0.861099646895E+02   -0.20216E-02   -0.13173E-02 18184   0.189E+00    0.169E+00
DAV:   8    -0.861099947685E+02   -0.30079E-04   -0.25476E-03 15408   0.370E-01    0.143E+00
DAV:   9    -0.861094833589E+02    0.51141E-03   -0.49392E-04 14800   0.578E-01    0.595E-01
DAV:  10    -0.861095478362E+02   -0.64477E-04   -0.12134E-04 15292   0.205E-01    0.714E-01
DAV:  11    -0.861093170756E+02    0.23076E-03   -0.60673E-05 13976   0.868E-02    0.141E-01
DAV:  12    -0.861093683693E+02   -0.51294E-04   -0.11250E-05 12832   0.694E-02    0.292E-01
DAV:  13    -0.861092795667E+02    0.88803E-04   -0.17098E-05 13440   0.644E-02    0.370E-02
DAV:  14    -0.861092814251E+02   -0.18584E-05   -0.33959E-06  9764   0.257E-02
   1 F= -.86109281E+02 E0= -.86101115E+02  d E =-.163324E-01
  in kB      34.19394    40.28101    22.44595     0.00000     0.00000     0.00000
  external pressure =       32.31 kB  Pullay stress =        0.00 kB

LiGaCl4 at 5 GPa, as DFT relaxed it:
P-1; a 5.917, b 6.032, c 6.914, α 89.9, β 72.6, γ 80.2
Li 2i 0.497 0.261 0.145
Ga 2i 0.861 0.691 0.285
Cl 2i 0.258 0.632 0.186
Cl 2i 0.250 0.119 0.950
Cl 2i 0.253 0.109 0.435
Cl 2i 0.246 0.633 0.679
Li has 6 Cl at 2.37–2.51 Å; Ga has 4 Cl at 2.15–2.20 Å.

VASP's OSZICAR for LiGaCl4 at 5 GPa, and the stress from its OUTCAR, to which the script adds a correction for the finite basis (the Pulay stress):
       N       E                     dE             d eps       ncg     rms          rms(c)
DAV:   1    -0.951930809000E+02   -0.95193E+02   -0.24506E+00  6480   0.112E+01    0.407E+00
DAV:   2    -0.951800943936E+02    0.12987E-01   -0.15888E-01  7984   0.629E+00    0.289E+00
DAV:   3    -0.951886496811E+02   -0.85553E-02   -0.53185E-02  8440   0.175E+00    0.156E+00
DAV:   4    -0.951877738020E+02    0.87588E-03   -0.87973E-03  8816   0.126E+00    0.726E-01
DAV:   5    -0.951875532624E+02    0.22054E-03   -0.15316E-03  7832   0.263E-01    0.443E-01
DAV:   6    -0.951869636463E+02    0.58962E-03   -0.34626E-04  7152   0.118E-01    0.425E-01
DAV:   7    -0.951873603144E+02   -0.39667E-03   -0.90568E-05  6368   0.623E-02    0.235E-01
DAV:   8    -0.951873638723E+02   -0.35579E-05   -0.20924E-05  6056   0.186E-02
   1 F= -.95187364E+02 E0= -.95187364E+02  d E =-.401100E-15
  in kB      48.28479    48.10397    48.21100    -0.05711    -0.02350    -0.02933
  external pressure =       48.20 kB  Pullay stress =        0.00 kB

CrCl3 at 5 GPa, as DFT relaxed it:
R-3; a 5.778, b 5.778, c 15.994, α 90.0, β 90.0, γ 120.0
Cr 6c 0.000 0.000 0.334
Cl 18f 0.325 0.990 0.416
Cr has 6 Cl at 2.31–2.32 Å.

VASP's OSZICAR for CrCl3 at 5 GPa, and the stress from its OUTCAR, to which the script adds a correction for the finite basis (the Pulay stress):
       N       E                     dE             d eps       ncg     rms          rms(c)
DAV:   1     0.785138121930E+03    0.78514E+03   -0.38630E+04 23344   0.176E+03
DAV:   2    -0.175079689328E+02   -0.80265E+03   -0.75518E+03 25928   0.765E+02
DAV:   3    -0.105829468157E+03   -0.88321E+02   -0.85534E+02 27176   0.239E+02
DAV:   4    -0.109023766168E+03   -0.31943E+01   -0.31544E+01 25856   0.452E+01
DAV:   5    -0.109150823200E+03   -0.12706E+00   -0.12618E+00 25872   0.129E+01
DAV:   6    -0.109160140668E+03   -0.93175E-02   -0.92805E-02 26328   0.241E+00    0.246E+01
DAV:   7    -0.796132696339E+02    0.29547E+02   -0.27031E+01 25280   0.998E+01    0.130E+01
DAV:   8    -0.795579183907E+02    0.55351E-01   -0.64063E+00 28224   0.478E+01    0.109E+01
DAV:   9    -0.796961598640E+02   -0.13824E+00   -0.43499E-01 25440   0.179E+01    0.798E+00
DAV:  10    -0.796937041426E+02    0.24557E-02   -0.72918E-01 26280   0.114E+01    0.219E+00
DAV:  11    -0.797691653050E+02   -0.75461E-01   -0.97086E-02 24288   0.538E+00    0.143E+00
DAV:  12    -0.797682520518E+02    0.91325E-03   -0.20014E-02 26280   0.413E+00    0.664E-01
DAV:  13    -0.797679890148E+02    0.26304E-03   -0.39767E-03 26136   0.644E-01    0.252E-01
DAV:  14    -0.797672966996E+02    0.69232E-03   -0.19092E-03 27040   0.605E-01    0.152E-01
DAV:  15    -0.797673086415E+02   -0.11942E-04   -0.28889E-04 23872   0.200E-01    0.623E-02
DAV:  16    -0.797673073160E+02    0.13255E-05   -0.42764E-05 22832   0.992E-02    0.333E-02
DAV:  17    -0.797673107516E+02   -0.34356E-05   -0.15142E-05 16576   0.720E-02    0.172E-02
DAV:  18    -0.797673146032E+02   -0.38516E-05   -0.64417E-06 12736   0.350E-02    0.992E-03
DAV:  19    -0.797673141503E+02    0.45290E-06   -0.10076E-06  9912   0.232E-02
   1 F= -.79767314E+02 E0= -.79767314E+02  d E =-.117669E-20  mag=     6.0000
  in kB      44.83348    44.83348    44.81687    -0.00008    -0.00000     0.00000
  external pressure =       44.83 kB  Pullay stress =        0.00 kB

LiCl at 5 GPa, as DFT relaxed it:
Fm-3m; a 4.904, b 4.904, c 4.904, α 90.0, β 90.0, γ 90.0
Li 4a 0.000 0.000 0.000
Cl 4b 0.500 0.000 0.000
Li has 6 Cl at 2.45 Å.

VASP's OSZICAR for LiCl at 5 GPa, and the stress from its OUTCAR, to which the script adds a correction for the finite basis (the Pulay stress):
       N       E                     dE             d eps       ncg     rms          rms(c)
DAV:   1    -0.139952979757E+02   -0.13995E+02   -0.29044E-01  1872   0.227E+00    0.116E+00
DAV:   2    -0.139909312277E+02    0.43667E-02   -0.19369E-02  2672   0.451E-01    0.747E-01
DAV:   3    -0.139917380286E+02   -0.80680E-03   -0.62538E-03  2256   0.206E-01    0.222E-01
DAV:   4    -0.139921240294E+02   -0.38600E-03   -0.31043E-04  2208   0.766E-02    0.117E-01
DAV:   5    -0.139924891861E+02   -0.36516E-03   -0.16867E-04  2080   0.748E-02    0.326E-02
DAV:   6    -0.139925835449E+02   -0.94359E-04   -0.16561E-05  2384   0.237E-02    0.120E-02
DAV:   7    -0.139925770593E+02    0.64856E-05   -0.45220E-07  2240   0.393E-03    0.253E-03
DAV:   8    -0.139925806910E+02   -0.36317E-05   -0.46183E-08  2240   0.131E-03    0.580E-04
DAV:   9    -0.139925815001E+02   -0.80907E-06   -0.28324E-09  1344   0.304E-04    0.241E-04
DAV:  10    -0.139925818922E+02   -0.39213E-06   -0.42790E-10  1152   0.111E-04
   1 F= -.13992582E+02 E0= -.13992582E+02  d E =-.527333E-40
  in kB      47.78692    47.78692    47.78692    -0.00000     0.00000     0.00000
  external pressure =       47.79 kB  Pullay stress =        0.00 kB
